# Optical properties: NaCr3Cl8O, polymorph S34

The nominal charges in NaCr3Cl8O are Na +1, Cr +3, Cl -1 and O -2.

Optical properties of NaCr3Cl8O in polymorph S34
Structure: S34 (P1), 26 atoms
Spins: parallel, the lowest order found in this cell; U − J: Cr 2.2 eV, as calculated in VASP for this composition, chosen within the range tried to match HSE06's moment
Method: independent electrons in r²SCAN+rVV10+U, shifted by 1.01 eV to HSE06's gap
Left out: excitons, local fields (not in the ±; a field response has them), transitions that need a phonon, spin–orbit coupling in the spectrum, bands over 25 eV up, transitions within an open shell
Not converged: absorption just above the edge, and so its onset and a film's efficiency


VASP, diagonal of the static dielectric tensor before the shift (principal values and birefringence use the whole tensor)
     E(ev)        X           Y           Z
    0.000000    3.998454    3.855158    4.129939

VASP, HSE06's levels at the band edges (eV)
 spin component 1
 k-point     6 :       0.0000    0.0000    0.5000
  band No.  band energies     occupation
    119       1.6586      1.00000
    120       1.7525      1.00000
    121       4.8300      0.00000
    122       4.8676      0.00000
 spin component 1
 k-point     7 :      -0.2500    0.2500    0.5000
  band No.  band energies     occupation
    119       1.6477      1.00000
    120       1.7164      1.00000
    121       4.7275      0.00000
    122       4.7705      0.00000

Direct transitions in r²SCAN+rVV10+U, with oscillator strengths f along x, y, z
lowest: 1.994 eV at (-0.2, 0.2, 0.5) in spin 1, (O p 53% and Cr d 42%) → (Cr d 82% and Cl p 16%), f = 0.0007, 0.0000, 0.0023
no single one among the 20 lowest at each point (from at most the 11 highest filled bands to at most the 7 lowest empty ones) has f ≥ 0.05

First and highest prominent peaks of the mean ε₂ below 13 eV
3.30 eV: 0.23, O p → Cr d 44% and Cr d → Cr d 35%
6.76 eV: 4.24, Cl p → Cr d 61% and Cr d → Cr d 13%

Gap within each spin, in r²SCAN+U and in HSE06, both at 500 eV on a 3×3×1 mesh plus the band edges' points, with no rVV10 (eV)
spin 1: 1.97, 2.98
spin 2: 4.10, 4.99

Colour of daylight after 10 µm (CIELAB)
after the shift: L* 100, a* -1, b* 1
with no shift: L* 33, a* 78, b* -7

Values (± is the change between k-meshes, and at least the last digit)
Gap in r²SCAN+rVV10+U (eV): 1.97
Gap in HSE06 (eV): 2.98 ± 0.01
Least direct gap after the shift (eV): 3.00 ± 0.01
Mean electronic permittivity after the shift: 3.64 ± 0.01
Most that the missing bands could add to it, by the sum rule: 0.32
Mean permittivity with no shift: 3.99
Mean index at 589 nm: 1.962 ± 0.001
Birefringence at 589 nm without local fields: 0.072 ± 0.001
Abbe number: 21 ± 1
Energy at which absorption first reaches 1 per µm (eV): 3.12 ± 0.01
Absorption 0.5 eV above the least direct gap (1/µm): 1.0 ± 0.1
Ideal solar efficiency of a 500 nm film (%): 2.7 ± 0.1
Solar limit of a perfect absorber with the same gap (%): 4.9 ± 0.1



Wall time and hardware
r²SCAN+rVV10+U, self-consistent (for the spectrum), in VASP at 600 eV, 26 atoms of S34 (P1), 20 k-points, 150 bands: 501 s on 60 CPU cores (Intel(R) Xeon(R) Processor)
r²SCAN+rVV10+U, dielectric function at the held density (for the spectrum), in VASP at 600 eV, 26 atoms of S34 (P1), 10 k-points, 300 bands: 116 s on 60 CPU cores (Intel(R) Xeon(R) Processor)
r²SCAN+rVV10+U, dielectric function at the held density (for the spectrum), in VASP at 600 eV, 26 atoms of S34 (P1), 26 k-points, 300 bands: 509 s on 60 CPU cores (Intel(R) Xeon(R) Processor)
r²SCAN+rVV10+U, dipoles at single k-points at the held density (for the spectrum), in VASP at 600 eV, 26 atoms of S34 (P1), 4 k-points, 180 bands: 100 s on 60 CPU cores (Intel(R) Xeon(R) Processor)
r²SCAN+U, self-consistent (for HSE06's gap), in VASP at 500 eV, 26 atoms of S34 (P1), 5 k-points, 150 bands: 132 s on 60 CPU cores (Intel(R) Xeon(R) Processor)
r²SCAN+U, continued with the band edges' points (for HSE06's gap), in VASP at 500 eV, 26 atoms of S34 (P1), 7 k-points, 150 bands: 93 s on 60 CPU cores (Intel(R) Xeon(R) Processor)
HSE06, self-consistent from converged r²SCAN+U orbitals (for HSE06's gap), in VASP at 500 eV, 26 atoms of S34 (P1), 7 k-points, 135 bands: 643 s on 60 CPU cores (Intel(R) Xeon(R) Processor)
r²SCAN+U, self-consistent (for the error bar of HSE06's gap), in VASP at 500 eV, 26 atoms of S34 (P1), 4 k-points, 150 bands: 75 s on 60 CPU cores (AMD EPYC)
r²SCAN+U, continued with the band edges' points (for the error bar of HSE06's gap), in VASP at 500 eV, 26 atoms of S34 (P1), 6 k-points, 145 bands: 69 s on 60 CPU cores (AMD EPYC)
HSE06, self-consistent from converged r²SCAN+U orbitals (for the error bar of HSE06's gap), in VASP at 500 eV, 26 atoms of S34 (P1), 6 k-points, 140 bands: 263 s on 60 CPU cores (AMD EPYC)

Further known sources of error: the limited number of empty bands.
